# HSE06 in a strained film for F1-1: Al5Bi2Cl21

Its self-consistent runs, the preliminary ones and those for corrections included. Energies and band edges depend on the cutoff and k-points, and different programs and functionals share no zero. A gap that is reported also takes in k-points off these meshes
| Program | Functional | Cutoff (eV) | Cell | Å³/atom | k-points | Energy (eV) | Band edges on its mesh (eV) | Pressure (GPa) | Largest force (eV/Å) |
| --- | --- | --- | --- | --- | --- | --- | --- | --- | --- |
| Our DFT code | r2scan+rvv10 | 500 | Bi4Al10Cl42 | 24.699 | 18 | −100600.69525 | 2.0638 6.1188 | 0.041 | 0.0011 |
| Our DFT code | r2scan+rvv10 | 500 | Bi4Al10Cl42 | 24.948 | 18 | −100600.68507 | 1.9417 6.0000 | −0.178 | 0.0023 |
| Our DFT code | r2scan+rvv10 | 500 | Bi4Al10Cl42 | 24.948 | 18 | −100600.68821 | 1.9482 6.0009 | −0.141 | 0.0021 |
| Our DFT code | r2scan+rvv10 | 500 | Bi4Al10Cl42 | 24.948 | 18 | −100600.68168 | 1.9445 5.9763 | −0.200 | 0.0016 |
| Our DFT code | r2scan+rvv10 | 500 | Bi4Al10Cl42 | 24.699 | 18 | −100600.68384 | 2.0750 6.1461 | 0.116 | 0.0018 |
| Our DFT code | r2scan+rvv10 | 500 | Bi4Al10Cl42 | 24.699 | 18 | −100600.68745 | 2.0638 6.0989 | −0.020 | 0.0023 |
| Our DFT code | r2scan+rvv10 | 500 | Bi4Al10Cl42 | 24.699 | 18 | −100600.68573 | 2.0442 6.0910 | −0.056 | 0.0015 |
| Our DFT code | r2scan+rvv10 | 500 | Bi4Al10Cl42 | 24.497 | 18 | −100600.67378 | 2.1749 6.2462 | 0.305 | 0.0007 |
| Our DFT code | r2scan+rvv10 | 500 | Bi4Al10Cl42 | 24.903 | 18 | −100600.68354 | 1.9549 5.9904 | −0.216 | 0.0005 |
| Our DFT code | r2scan+rvv10 | 500 | Bi4Al10Cl42 | 24.507 | 18 | −100600.67382 | 2.1709 6.2429 | 0.301 | 0.0007 |
| Our DFT code | r2scan+rvv10 | 500 | Bi4Al10Cl42 | 24.894 | 18 | −100600.68352 | 1.9587 5.9936 | −0.212 | 0.0005 |
| Our DFT code | hse06 | 500 | Bi4Al10Cl42 | 24.699 | 3 | −100423.92949 | 1.6061 6.2955 |  |  |
| Our DFT code | r2scan+rvv10 | 500 | Bi4Al10Cl42 | 24.507 | 6 | −100600.67380 | 2.1787 6.2644 |  |  |
| Our DFT code | r2scan+rvv10 | 500 | Bi4Al10Cl42 | 24.699 | 6 | −100600.69519 | 2.0706 6.1390 |  |  |
| Our DFT code | r2scan+rvv10 | 500 | Bi4Al10Cl42 | 24.894 | 6 | −100600.68353 | 1.9651 6.0124 |  |  |
| Our DFT code | hse06 | 500 | Bi4Al10Cl42 | 24.507 | 3 | −100423.82745 | 1.7183 6.4338 |  |  |
| Our DFT code | hse06 | 500 | Bi4Al10Cl42 | 24.699 | 3 | −100423.92238 | 1.6132 6.3084 |  |  |
| Our DFT code | hse06 | 500 | Bi4Al10Cl42 | 24.894 | 3 | −100423.98395 | 1.5093 6.1819 |  |  |
